# The study of a defect in HSE06 for F2-1: Sn4B6Pb5O18

Its self-consistent runs, the preliminary ones and those for corrections included. Energies and band edges depend on the cutoff and k-points, and different programs and functionals share no zero. A gap that is reported also takes in k-points off these meshes
| Program | Functional | Cutoff (eV) | Cell | Å³/atom | k-points | Energy (eV) | Band edges on its mesh (eV) | Pressure (GPa) | Largest force (eV/Å) |
| --- | --- | --- | --- | --- | --- | --- | --- | --- | --- |
| Our DFT code | r2scan+rvv10 | 500 | Pb5Sn4B6O18 | 15.913 | 13 | −94918.71501 | 6.1581 8.3196 | −0.144 | 0.1025 |
| Our DFT code | r2scan+rvv10 | 500 | Pb5Sn4B6O18 | 15.863 | 13 | −94918.71746 | 6.2178 8.3546 | 0.001 | 0.0031 |
| Our DFT code | r2scan+rvv10 | 500 | Pb5Sn4B6O18 | 15.863 | 50 | −94918.71754 | 6.2741 8.3238 | 0.001 | 0.0031 |
| Our DFT code | r2scan (the frozen core as stored) | 500 | Pb5Sn4B6O18 | 15.863 | 13 | −94948.90913 | 6.2319 8.4401 | 0.932 | 0.0702 |
| Our DFT code | r2scan (the frozen core as stored) | 500 | Pb5Sn4B6O18 | 15.863 | 50 | −94948.90921 | 6.2880 8.4100 | 0.932 | 0.0701 |
| Our DFT code | r2scan (the frozen core as stored) | 500 | Pb5Sn4B6O18 | 15.863 | 50 | −94948.90921 | 6.2880 8.4100 |  |  |
| Our DFT code | hse06 (the frozen core as stored) | 500 | Pb5Sn4B6O18 | 15.863 | 7 | −94823.30521 | 5.8897 8.6447 |  |  |
| Our DFT code | r2scan (the frozen core as stored) | 500 | Pb5Sn4B6O18 | 15.863 | 22 | −94948.90925 | 6.2504 8.4112 | 0.932 | 0.0701 |
| VASP | r2scan | 420 | Pb5Sn4B6O18 | 15.863 | 22 | −595.42595 |  | −0.336 | 0.0905 |
| VASP | r2scan+rvv10 | 420 | Pb5Sn4B6O18 | 15.863 | 22 | −588.07450 |  | −1.215 | 0.1086 |
| Our DFT code | r2scan | 500 | Pb5Sn4B6O18 | 15.863 | 13 | −94948.92326 | 6.2320 8.4380 | 0.952 | 0.0548 |
| Our DFT code | r2scan | 500 | Pb5Sn4B6O18 | 15.863 | 50 | −94948.92333 | 6.2881 8.4079 | 0.952 | 0.0549 |
| Our DFT code | r2scan | 500 | Pb5Sn4B6O18 | 15.863 | 13 | −94948.92326 | 6.2320 8.4380 |  |  |
| Our DFT code | r2scan | 500 | Pb5Sn4B6O18 | 15.863 | 16 | −94948.92337 | 6.2320 8.4070 |  |  |

Its other runs
| Program | Run | Functional | Cutoff or basis | Atoms | k-mesh | Charge | Energy (eV) | Levels round the gap (eV) |
| --- | --- | --- | --- | --- | --- | --- | --- | --- |
| VASP | supercell | pbesol | 420 eV | 99 | one point |  | −698.40969 | 1.959 2.276 4.453 4.534 |
| VASP | supercell | pbesol | 420 eV | 100 | one point | -2 | −698.08276 | 2.212 2.479 4.526 4.602 |
| VASP | supercell | pbesol | 420 eV | 100 | one point | -2 | −698.11297 | 2.425 2.603 4.532 4.658 |
| VASP | supercell | pbesol | 420 eV | 100 | one point |  | −704.97129 | 2.058 2.356 4.298 4.560 |
| VASP | supercell | pbesol | 420 eV | 100 | one point |  | −704.81877 | 2.011 2.322 4.321 4.567 |
| VASP | supercell | pbesol | 420 eV | 100 | one point |  | −702.38436 | 2.031 2.357 4.470 4.554 |
| VASP | supercell | pbesol | 420 eV | 100 | one point |  | −702.60344 | 2.001 2.327 4.525 4.572 |
| VASP | supercell | pbesol | 420 eV | 100 | one point |  | −702.61018 | 2.056 2.312 4.482 4.563 |
| VASP | supercell | pbesol | 420 eV | 100 | one point | -1 | −701.11033 | 2.407 3.018 4.507 4.646; 2.042 2.450 3.489 4.523 |
| VASP | supercell | pbesol | 420 eV | 100 | one point | -1 | −701.21724 | 2.315 3.045 4.484 4.637; 2.058 2.321 3.602 4.497 |
| VASP | supercell | r2scan+rvv10 | 420 eV | 99 | one point |  | −1764.20836 | 3.123 3.385 5.813 5.909 |
| VASP | supercell | r2scan+rvv10 | 420 eV | 100 | one point | -2 | −1762.07216 | 3.533 3.717 5.889 6.043 |
| VASP | supercell | r2scan+rvv10 | 420 eV | 100 | one point |  | −1771.49284 | 3.237 3.476 5.743 5.928 |
| VASP | supercell | r2scan+rvv10 | 420 eV | 100 | one point | -1 | −1766.44738 | 3.432 4.096 5.844 6.005; 3.208 3.438 5.138 5.861 |
